# A search for the full decomposition for S1: Ce3Tl2Zn2O9

Its self-consistent runs, the preliminary ones and those for corrections included. Energies and band edges depend on the program, functional, cutoff and k-points. VASP's pressures are less well converged than its energies
| Program | Functional | Cutoff (eV) | Cell | Å³/atom | k-points | Energy (eV) | Pressure (GPa) | Largest force (eV/Å) |
| --- | --- | --- | --- | --- | --- | --- | --- | --- |
| VASP | r2scan+rvv10 (spin) | 500 | Ce1O2 | 13.376 | 10 | −53.44395 |  | 0.0000 |
| VASP | r2scan+rvv10 | 600 | Ce1O2 | 13.320 | 8 | −53.45050 | −0.011 | 0.0000 |
| VASP | r2scan+rvv10 | 600 | Ce1O2 | 13.320 | 29 | −53.45073 | −0.040 | 0.0000 |
| VASP | r2scan+rvv10 (spin) | 500 | Tl4O2 | 23.968 | 8 | −226.03587 |  | 0.0510 |
| VASP | r2scan+rvv10 | 600 | Tl4O2 | 22.494 | 8 | −226.08005 | −0.036 | 0.0065 |
| VASP | r2scan+rvv10 | 600 | Tl4O2 | 22.494 | 21 | −226.05243 | 0.112 | 0.0413 |
| VASP | r2scan+rvv10 (spin) | 500 | Zn2O2 | 11.788 | 21 | −35.15906 |  | 0.0176 |
| VASP | r2scan+rvv10 | 600 | Zn2O2 | 11.757 | 10 | −35.15202 | −0.087 | 0.0009 |
| VASP | r2scan+rvv10 | 600 | Zn2O2 | 11.757 | 48 | −35.15797 | −0.015 | 0.0007 |
| VASP | r2scan+rvv10 (spin) | 500 | Ce1Tl1 | 29.507 | 16 | −83.86799 |  | 0.0000 |
| VASP | r2scan+rvv10 (spin) | 600 | Ce1Tl1 | 28.496 | 40 | −84.00118 | −0.138 | 0.0000 |
| VASP | r2scan+rvv10 | 500 | Ce1Tl1 | 28.496 | 84 | −83.75593 |  | 0.0000 |
| VASP | r2scan+rvv10 (spin) | 500 | Ce1Tl1 | 28.496 | 84 | −83.99670 |  | 0.0000 |
| VASP | r2scan+rvv10 (spin) | 500 | Ce2Tl2 | 28.496 | 48 | −167.76737 |  | 0.0000 |
| VASP | r2scan+rvv10 (spin) | 500 | Ce2Tl2 | 28.496 | 50 | −167.93017 |  | 0.0000 |
| VASP | r2scan+rvv10 (spin) | 500 | Ce1Tl1 | 28.496 | 90 | −83.99755 |  | 0.0000 |
| VASP | r2scan+rvv10 (spin) | 500 | Ce2Tl2 | 28.496 | 48 | −167.86267 |  | 0.0000 |
| VASP | r2scan+rvv10 (spin) | 500 | Ce1Tl1 | 28.496 | 93 | −83.99685 |  | 0.0000 |
| VASP | r2scan+rvv10 (spin) | 500 | Ce2Tl2 | 28.496 | 84 | −167.96015 |  | 0.0000 |
| VASP | r2scan+rvv10 (spin) | 500 | Ce2Tl2 | 28.496 | 74 | −167.89757 |  | 0.0000 |
| VASP | r2scan+rvv10 (spin) | 600 | Ce1Tl1 | 28.496 | 189 | −84.00576 | −0.366 | 0.0000 |
| VASP | r2scan+rvv10 (spin) | 600 | Ce1Tl1 | 28.442 | 189 | −84.01248 | 0.075 | 0.0000 |
| VASP | r2scan+rvv10 (spin) | 500 | Ce2Zn4 | 21.293 | 12 | −96.99288 |  | 0.0723 |
| VASP | r2scan+rvv10 (spin) | 600 | Ce2Zn4 | 20.599 | 18 | −97.04508 | −0.092 | 0.0008 |
| VASP | r2scan+rvv10 | 500 | Ce2Zn4 | 20.599 | 38 | −96.82936 |  | 0.1633 |
| VASP | r2scan+rvv10 (spin) | 500 | Ce2Zn4 | 20.599 | 38 | −97.03299 |  | 0.0182 |
| VASP | r2scan+rvv10 (spin) | 500 | Ce2Zn4 | 20.599 | 38 | −97.02375 |  | 0.0312 |
| VASP | r2scan+rvv10 (spin) | 500 | Ce4Zn8 | 20.599 | 68 | −194.33525 |  | 0.0662 |
| VASP | r2scan+rvv10 (spin) | 500 | Ce2Zn4 | 20.599 | 51 | −97.03313 |  | 0.0181 |
| VASP | r2scan+rvv10 (spin) | 500 | Ce4Zn8 | 20.599 | 24 | −194.07262 |  | 0.0812 |
| VASP | r2scan+rvv10 (spin) | 500 | Ce4Zn8 | 20.599 | 42 | −194.09060 |  | 0.0394 |
| VASP | r2scan+rvv10 (spin) | 500 | Ce4Zn8 | 20.599 | 42 | −193.98824 |  | 0.0395 |
| VASP | r2scan+rvv10 (spin) | 600 | Ce4Zn8 | 20.524 | 18 | −194.19486 | −0.029 | 0.0114 |
| VASP | r2scan+rvv10 (spin) | 600 | Ce4Zn8 | 20.524 | 123 | −194.16747 | 0.222 | 0.0254 |
| VASP | r2scan+rvv10 (spin) | 500 | Ce2Zn4 | 20.524 | 38 | −96.97991 |  | 0.0852 |
| VASP | r2scan+rvv10 (spin) | 500 | Ce2Zn4 | 20.524 | 38 | −96.86758 |  | 0.0609 |
| VASP | r2scan+rvv10 (spin) | 500 | Ce4Zn8 | 20.524 | 24 | −194.14940 |  | 0.0401 |
| VASP | r2scan+rvv10 (spin) | 500 | Ce4Zn8 | 20.524 | 68 | −194.14566 |  | 0.0231 |
| VASP | r2scan+rvv10 (spin) | 500 | Ce2Zn4 | 20.524 | 51 | −97.06559 |  | 0.0145 |
| VASP | r2scan+rvv10 (spin) | 600 | Ce4Zn8 | 20.535 | 12 | −194.16029 | 0.097 | 0.0102 |
| VASP | r2scan+rvv10 (spin) | 600 | Ce4Zn8 | 20.535 | 48 | −194.18685 | 0.206 | 0.0354 |
| VASP | r2scan+rvv10 (spin) | 500 | Ce6Tl2 | 26.810 | 6 | −290.12251 |  | 0.0800 |
| VASP | r2scan+rvv10 | 600 | Ce6Tl2 | 26.059 | 10 | −290.08858 | 0.053 | 0.0093 |
| VASP | r2scan+rvv10 (spin) | 500 | Ce6Tl2 | 26.059 | 19 | −290.09883 |  | 0.0460 |
| VASP | r2scan+rvv10 | 500 | Ce6Tl2 | 26.059 | 19 | −290.08493 |  | 0.0285 |
| VASP | r2scan+rvv10 (spin) | 600 | Ce6Tl2 | 26.059 | 32 | −290.13487 | 0.299 | 0.0393 |
| VASP | r2scan+rvv10 (spin) | 500 | Ce6Tl2 | 26.059 | 19 | −290.09896 |  | 0.0451 |
| VASP | r2scan+rvv10 (spin) | 500 | Ce6Tl2 | 26.059 | 19 | −290.08494 |  | 0.0295 |
| VASP | r2scan+rvv10 (spin) | 500 | Ce6Tl2 | 26.059 | 39 | −290.09867 |  | 0.0468 |
| VASP | r2scan+rvv10 (spin) | 500 | Ce12Tl4 | 26.059 | 10 | −580.19775 |  | 0.0451 |
| VASP | r2scan+rvv10 (spin) | 500 | Ce6Tl2 | 26.059 | 20 | −290.09932 |  | 0.0617 |
| VASP | r2scan+rvv10 (spin) | 600 | Ce6Tl2 | 26.059 | 32 | −290.13486 | 0.294 | 0.0393 |
| VASP | r2scan+rvv10 (spin) | 500 | Ce2Tl2Zn2 | 24.970 | 8 | −185.51376 |  | 0.0578 |
| VASP | r2scan+rvv10 (spin) | 600 | Ce2Tl2Zn2 | 24.482 | 10 | −185.46744 | −0.097 | 0.0201 |
| VASP | r2scan+rvv10 | 500 | Ce2Tl2Zn2 | 24.482 | 24 | −185.00025 |  | 0.0986 |
| VASP | r2scan+rvv10 (spin) | 500 | Ce2Tl2Zn2 | 24.482 | 24 | −185.40933 |  | 0.0384 |
| VASP | r2scan+rvv10 (spin) | 500 | Ce2Tl2Zn2 | 24.482 | 24 | −185.60484 |  | 0.0810 |
| VASP | r2scan+rvv10 (spin) | 500 | Ce4Tl4Zn4 | 24.482 | 33 | −371.88943 |  | 0.0885 |
| VASP | r2scan+rvv10 (spin) | 500 | Ce2Tl2Zn2 | 24.482 | 27 | −185.61469 |  | 0.0736 |
| VASP | r2scan+rvv10 (spin) | 500 | Ce4Tl4Zn4 | 24.482 | 33 | −371.79619 |  | 0.1339 |
| VASP | r2scan+rvv10 (spin) | 500 | Ce4Tl4Zn4 | 24.482 | 43 | −371.61863 |  | 0.1425 |
| VASP | r2scan+rvv10 (spin) | 500 | Ce2Tl2Zn2 | 24.482 | 36 | −185.61476 |  | 0.0743 |
| VASP | r2scan+rvv10 (spin) | 600 | Ce4Tl4Zn4 | 24.729 | 12 | −371.90636 | −0.024 | 0.0114 |
| VASP | r2scan+rvv10 (spin) | 600 | Ce4Tl4Zn4 | 24.729 | 39 | −371.94232 | 0.063 | 0.0174 |
| VASP | r2scan+rvv10 (spin) | 500 | Ce4Tl2 | 30.327 | 8 | −229.49944 |  | 0.0000 |
| VASP | r2scan+rvv10 (spin) | 600 | Ce4Tl2 | 29.503 | 12 | −229.54875 | 0.008 | 0.0000 |
| VASP | r2scan+rvv10 | 500 | Ce4Tl2 | 29.503 | 21 | −228.34660 |  | 0.0000 |
| VASP | r2scan+rvv10 (spin) | 500 | Ce4Tl2 | 29.503 | 21 | −229.53039 |  | 0.0000 |
| VASP | r2scan+rvv10 (spin) | 500 | Ce4Tl2 | 29.503 | 21 | −229.29504 |  | 0.0000 |
| VASP | r2scan+rvv10 (spin) | 500 | Ce4Tl2 | 29.503 | 21 | −229.07108 |  | 0.0819 |
| VASP | r2scan+rvv10 (spin) | 500 | Ce8Tl4 | 29.503 | 24 | −458.67275 |  | 0.0830 |
| VASP | r2scan+rvv10 (spin) | 600 | Ce4Tl2 | 29.503 | 32 | −229.56563 | −0.033 | 0.0000 |

Further known sources of error: the choice of spin order or orbital filling.
